# An interface by DFT for S4: NaZn2AsSe

Its self-consistent runs, the preliminary ones and those for corrections included. Energies and band edges depend on the cutoff and k-points, and different programs and functionals share no zero. A gap that is reported also takes in k-points off these meshes
| Program | Functional | Cutoff (eV) | Cell | Å³/atom | k-points | Energy (eV) | Band edges on its mesh (eV) | Pressure (GPa) | Largest force (eV/Å) |
| --- | --- | --- | --- | --- | --- | --- | --- | --- | --- |
| Our DFT code | r2scan | 500 | Na2Zn4As2Se2 | 21.062 | 14 | −36972.25739 | 7.4461 8.3658 | 0.752 | 0.0434 |
| Our DFT code | r2scan | 500 | Na2Zn4As2Se2 | 21.511 | 16 | −36972.28699 | 7.2124 8.0785 | −0.009 | 0.0067 |
| Our DFT code | r2scan | 500 | Na2Zn4As2Se2 | 21.511 | 38 | −36972.29710 | 7.2105 8.0781 | −0.006 | 0.0065 |
| Our DFT code | r2scan | 500 | Na2Zn4As2Se2 | 21.511 | 27 | −36972.29723 | 7.2104 8.0781 | −0.006 | 0.0065 |
| Our DFT code | r2scan | 500 | Al1 | 16.241 | 29 | −540.40085 |  | −1.477 | 0.0000 |
| Our DFT code | r2scan | 500 | Al1 | 15.900 | 172 | −540.41241 |  | −0.013 | 0.0000 |
| Our DFT code | r2scan | 500 | Al1 | 15.911 | 364 | −540.41004 |  | −0.000 | 0.0000 |
| Our DFT code | r2scan | 500 | Na4As4Zn8Se4 | 43.191 | 12 | −73942.82554 | 2.5487 3.2720 | 0.152 | 0.0132 |
| Our DFT code | r2scan | 500 | Na4As4Zn8Se4 | 43.191 | 12 | −73942.83627 | 2.5476 3.2716 | 0.152 | 0.0126 |
| Our DFT code | r2scan | 500 | Na4Zn8As4Se4 | 21.511 | 28 | −73944.58390 | 7.2116 8.0783 | −0.011 | 0.0066 |
| Our DFT code | r2scan | 500 | Al5 | 31.946 | 21 | −2701.22949 |  | −1.121 | 0.0133 |
| Our DFT code | r2scan | 500 | Al5 | 31.946 | 44 | −2701.24301 |  | −1.159 | 0.0333 |
| Our DFT code | r2scan | 500 | Al1 | 15.911 | 3051 | −540.41128 |  | 0.012 | 0.0000 |
| Our DFT code | r2scan | 500 | Al5 | 30.091 | 24 | −2701.25813 |  | 1.001 | 0.0077 |
| Our DFT code | r2scan | 500 | Na8As8Zn16Se8Al45 | 28.289 | 10 | −172198.13253 |  | 0.841 | 0.1012 |
| Our DFT code | r2scan | 500 | Na8As8Zn16Se8Al45 | 28.289 | 20 | −172197.86003 |  | 0.867 | 0.1031 |
| Our DFT code | r2scan | 500 | Na8As8Zn16Se8 | 60.115 | 13 | −147885.69292 |  | 0.111 | 0.0119 |
| Our DFT code | r2scan | 500 | Al45 | 53.435 | 7 | −24311.18925 |  | 0.603 | 0.0428 |
